# Thermal expansion and heat capacity: SbWS4F, polymorph S35

The nominal charges in SbWS4F are Sb +3, W +6, S -2 and F -1.

Thermal expansion and heat capacity of polymorph S35, from harmonic phonons in the learned potential
| At 300 K | Value | Error bar | The bar covers |
| --- | --- | --- | --- |
| Volume expansion, first order (10⁻⁶/K) | 78.8 | ±9.3 | supercell, mesh and strain |
| Grüneisen parameter, αBV/Cv | 0.72 | ±0.08 | supercell, mesh and strain |
| Cp (J/(K mol of atoms)) | 21.99 | ±0.10 | supercell, mesh and strain; the expansion's bar |
| Vibrational entropy (J/(K mol of atoms)) | 29.63 | ±0.11 | supercell, mesh and strain |
| Static bulk modulus (GPa) | 14.7 | ±0.1 | supercell, mesh and strain |
| Cp (J/(g K)) | 0.340 | ±0.002 | supercell, mesh and strain; the expansion's bar |
| Debye temperature of the hot limit, from the mean square frequency (K) | 542 | not calculated | nothing |

Linear expansion of S35 at 300 K, to first order (10⁻⁶/K)
| Run | Along a | Along b | Along c | Least principal value | Middle | Greatest |
| --- | --- | --- | --- | --- | --- | --- |
| Main | 9.1 | 9.5 | 62.7 | −21.9 | 9.1 | 91.6 |
| Repeated with other settings | 9.5 | 9.9 | 71.7 | −25.4 | 9.7 | 103.9 |

Against temperature
| T (K) | Volume expansion, first order (10⁻⁶/K) | Volume expansion, quasi-harmonic over volume (10⁻⁶/K) | Cp, first order (J/(g K)) | Bulk modulus, quasi-harmonic over volume (GPa) |
| --- | --- | --- | --- | --- |
| 100 | 69.1 | none | 0.183 | none |
| 200 | 76.8 | none | 0.292 | none |
| 300 | 78.8 | none | 0.340 | none |

Sources of the error bar on the first-order volume expansion of S35, added in quadrature
| Source | Arithmetic | Change (10⁻⁶/K) |
| --- | --- | --- |
| supercell, mesh and strain | 88.14 − 78.81 | 9.33 |

Limits and warnings
No bar covers anharmonicity beyond the quasi-harmonic level or the functional's error.
For S35 the route over volume gave too little to compare with, so the expansion's bar lacks the two theories' difference, which may be its largest part.
With the force constants interpolated between the supercell's own wave vectors, S35 has imaginary modes down to 0.11i THz, which are left out of any sum that meets them. At q = (1/8, 1/8, 3/8) in the conventional cell's reciprocal axes, interpolation gives 0.11i THz, and a supercell that holds that wave vector gives 0.31 THz. So that mode is an artefact of the interpolation.
In S35 41% of the rms force at 300 K isn't harmonic, so its values at that temperature and above are rough.
No separate long-range electric term is added to the phonons, so the splitting of longitudinal from transverse optical modes is missing at Γ and rough near it.
Values above room temperature assume that the phase survives.

Wall time and hardware
The relaxation and the phonons at rest, under strain and at each volume, with their tests, in the learned potential, for S35 (42 atoms in the cell): 14 s on one H100 and 20 CPU cores, both shared with up to five other calculations.
